# Searches of neighbouring compositions: CaTi2V4O15

DFT here is VASP in r²SCAN+rVV10. “The potential” is a learned interatomic potential.

CaTiV2O8, as DFT relaxed it:
C2/m; a 8.382, b 5.627, c 6.737, α 90.0, β 90.6, γ 90.0
Ca 2c 0.000 0.000 0.500
Ti 2a 0.000 0.000 0.000
V 4i 0.366 0.000 0.228
O 4i 0.227 0.000 0.043
O 8j 0.480 0.739 0.210
O 4i 0.721 0.000 0.555
Ca has 6 O at 2.37 Å; Ti has 6 O at 1.92–1.96 Å; V has 4 O at 1.64–1.76 Å.

The relaxation of CaTiV2O8 on the coarser k-mesh, printed by the script:
step   energy/eV  volume/Å³  force/(eV/Å)  pressure/GPa  cycles
   1  -140.08787    160.179        0.2992        -0.692      14
   2  -140.08404    156.991        0.3069         0.616      11
   3  -140.09777    158.952        0.0264         0.048      16
   4  -140.09804    158.879        0.0051         0.093      13

VASP's OSZICAR for CaTiV2O8, on the final 5×5×4 k-mesh:
       N       E                     dE             d eps       ncg     rms          rms(c)
DAV:   1    -0.141182309160E+03   -0.14118E+03   -0.37058E+00  8096   0.425E+01    0.740E+00
DAV:   2    -0.141151234419E+03    0.31075E-01   -0.37147E+00  8072   0.573E+01    0.888E+00
DAV:   3    -0.140098832178E+03    0.10524E+01   -0.98457E-01  7910   0.389E+01    0.124E+00
DAV:   4    -0.140101158434E+03   -0.23263E-02   -0.18281E-01  8440   0.364E+00    0.716E-01
DAV:   5    -0.140097980044E+03    0.31784E-02   -0.14976E-02  8044   0.272E+00    0.289E-01
DAV:   6    -0.140098039960E+03   -0.59916E-04   -0.26617E-03  8192   0.792E-01    0.121E-01
DAV:   7    -0.140098061447E+03   -0.21487E-04   -0.25946E-04  8240   0.187E-01    0.714E-02
DAV:   8    -0.140098053832E+03    0.76149E-05   -0.11218E-04  7912   0.242E-01    0.208E-02
DAV:   9    -0.140098053779E+03    0.53707E-07   -0.61595E-06  4552   0.637E-02
   1 F= -.14009805E+03 E0= -.14009805E+03  d E =-.211756E-12

CaTiV4O13, as DFT relaxed it:
P1; a 4.938, b 4.944, c 9.618, α 81.5, β 80.9, γ 84.4
Ca 0.642 0.368 0.989
Ti 0.728 0.964 0.681
V 0.921 0.169 0.356
V 0.590 0.766 0.287
V 0.194 0.444 0.593
V 0.178 0.899 0.877
O 0.885 0.527 0.294
O 0.240 0.045 0.325
O 0.719 0.928 0.475
O 0.520 0.722 0.804
O 0.473 0.666 0.159
O 0.391 0.207 0.690
O 0.874 0.117 0.817
O 0.027 0.641 0.976
O 0.757 0.073 0.211
O 0.931 0.291 0.545
O 0.067 0.723 0.677
O 0.393 0.547 0.442
O 0.276 0.090 0.982
Ca has 6 O at 2.31–2.51 Å; Ti has 6 O at 1.82–2.15 Å.

The relaxation of CaTiV4O13 on the coarser k-mesh, printed by the script:
step   energy/eV  volume/Å³  force/(eV/Å)  pressure/GPa  cycles
   1  -217.58226    229.395        0.5286        -1.088      11
   2  -217.54568    224.829        0.6126        -0.039      14
   3   -217.6176    227.421        0.1485         0.443      14
   4  -217.62247    229.111         0.142        -0.037      14
   5  -217.62498    228.741        0.0399        -0.034      13
   6  -217.62462    228.569        0.0318         0.016      13
   7  -217.62508    228.621        0.0112          0.04      14

VASP's OSZICAR for CaTiV4O13, on the final 5×5×3 k-mesh:
       N       E                     dE             d eps       ncg     rms          rms(c)
DAV:   1    -0.218988235522E+03   -0.21899E+03   -0.65975E+00 13968   0.399E+01    0.877E+00
DAV:   2    -0.219479414376E+03   -0.49118E+00   -0.65396E+00 14024   0.569E+01    0.128E+01
DAV:   3    -0.217631629303E+03    0.18478E+01   -0.28312E+00 13904   0.424E+01    0.161E+00
DAV:   4    -0.217635300665E+03   -0.36714E-02   -0.39318E-01 14968   0.584E+00    0.108E+00
DAV:   5    -0.217624676875E+03    0.10624E-01   -0.41894E-02 14280   0.319E+00    0.412E-01
DAV:   6    -0.217625422199E+03   -0.74532E-03   -0.88928E-03 14128   0.144E+00    0.295E-01
DAV:   7    -0.217625051105E+03    0.37109E-03   -0.27415E-03 14320   0.962E-01    0.143E-01
DAV:   8    -0.217625004056E+03    0.47049E-04   -0.61830E-04 14064   0.420E-01    0.875E-02
DAV:   9    -0.217624985221E+03    0.18835E-04   -0.16588E-04 13608   0.213E-01    0.453E-02
DAV:  10    -0.217624984658E+03    0.56316E-06   -0.59629E-05 12832   0.109E-01    0.194E-02
DAV:  11    -0.217624982550E+03    0.21082E-05   -0.53940E-06  6992   0.641E-02
   1 F= -.21762498E+03 E0= -.21762498E+03  d E =-.344018E-18

CaTi3V4O17, as DFT relaxed it:
P1; a 6.295, b 7.461, c 7.507, α 60.3, β 66.1, γ 72.2
Ca 0.718 0.397 0.483
Ti 0.196 0.040 0.940
Ti 0.204 0.538 0.938
Ti 0.351 0.812 0.359
V 0.800 0.893 0.937
V 0.742 0.947 0.365
V 0.804 0.395 0.938
V 0.349 0.317 0.359
O 0.700 0.756 0.291
O 0.480 0.938 0.014
O 0.401 0.542 0.330
O 0.867 0.467 0.684
O 0.321 0.630 0.650
O 0.064 0.902 0.289
O 0.124 0.803 0.950
O 0.696 0.229 0.297
O 0.849 0.619 0.963
O 0.296 0.183 0.645
O 0.654 0.840 0.619
O 0.115 0.296 0.971
O 0.102 0.395 0.286
O 0.399 0.043 0.351
O 0.490 0.431 0.011
O 0.855 0.045 0.685
O 0.843 0.101 0.000
Ca has 6 O at 2.27–2.40 Å; Ti has 6 O at 1.80–2.16 Å; Ti–V contacts of 2.95 Å.

The relaxation of CaTi3V4O17 on the coarser k-mesh, printed by the script:
step   energy/eV  volume/Å³  force/(eV/Å)  pressure/GPa  cycles
   1  -290.23464    279.261        0.6508        -0.566      12
   2  -290.29849    277.367        0.1701         0.053      13
   3  -290.30532    277.373         0.106          0.25      13
   4  -290.30771    277.519        0.0296         0.053      14

VASP's OSZICAR for CaTi3V4O17, on the final 4×4×4 k-mesh:
       N       E                     dE             d eps       ncg     rms          rms(c)
DAV:   1    -0.291505056396E+03   -0.29151E+03   -0.67912E+00 16952   0.367E+01    0.796E+00
DAV:   2    -0.291725843665E+03   -0.22079E+00   -0.55226E+00 17120   0.474E+01    0.109E+01
DAV:   3    -0.290320144964E+03    0.14057E+01   -0.18252E+00 17448   0.330E+01    0.161E+00
DAV:   4    -0.290313502417E+03    0.66425E-02   -0.31239E-01 17848   0.514E+00    0.885E-01
DAV:   5    -0.290311691566E+03    0.18109E-02   -0.39966E-02 17968   0.239E+00    0.533E-01
DAV:   6    -0.290311267833E+03    0.42373E-03   -0.10943E-02 17736   0.154E+00    0.319E-01
DAV:   7    -0.290311115018E+03    0.15282E-03   -0.28052E-03 17456   0.653E-01    0.187E-01
DAV:   8    -0.290310975143E+03    0.13987E-03   -0.11740E-03 17768   0.433E-01    0.765E-02
DAV:   9    -0.290310972879E+03    0.22640E-05   -0.35095E-04 16790   0.262E-01    0.443E-02
DAV:  10    -0.290310958053E+03    0.14826E-04   -0.67586E-05 13696   0.124E-01    0.176E-02
DAV:  11    -0.290310954772E+03    0.32810E-05   -0.11165E-05  8780   0.583E-02
   1 F= -.29031095E+03 E0= -.29031095E+03  d E =-.364877E-49

V2O5, as DFT relaxed it:
Pmmn (origin choice 1); a 3.535, b 11.566, c 4.216, α 90.0, β 90.0, γ 90.0
V 4e 0.000 0.148 0.889
O 2a 0.000 0.000 0.994
O 4e 0.000 0.147 0.514
O 4e 0.500 0.181 0.997

The relaxation of V2O5 on the coarser k-mesh, printed by the script:
step   energy/eV  volume/Å³  force/(eV/Å)  pressure/GPa  cycles
   1  -155.85503    175.729        0.9727        -3.795      15
   2  -155.86744    172.226        0.9131        -2.749      12
   3  -155.90783     172.54        0.1342        -0.493      11
   4   -155.9095    172.881        0.0607         0.057      11
   5  -155.90987    172.377        0.0051         0.055      11

VASP's OSZICAR for V2O5, on the final 7×6×2 k-mesh:
       N       E                     dE             d eps       ncg     rms          rms(c)
DAV:   1    -0.158293320659E+03   -0.15829E+03   -0.44968E+00  8780   0.592E+01    0.116E+01
DAV:   2    -0.159084954436E+03   -0.79163E+00   -0.77869E+00  9096   0.842E+01    0.171E+01
DAV:   3    -0.155965302990E+03    0.31197E+01   -0.21821E+00  8944   0.608E+01    0.175E+00
DAV:   4    -0.155945414626E+03    0.19888E-01   -0.48983E-01  8976   0.554E+00    0.153E+00
DAV:   5    -0.155911216288E+03    0.34198E-01   -0.35979E-02  9376   0.473E+00    0.421E-01
DAV:   6    -0.155918951172E+03   -0.77349E-02   -0.24174E-02  9376   0.313E+00    0.796E-01
DAV:   7    -0.155912242012E+03    0.67092E-02   -0.54969E-03  9200   0.227E+00    0.275E-01
DAV:   8    -0.155912257829E+03   -0.15817E-04   -0.10601E-03  8968   0.288E-01    0.193E-01
DAV:   9    -0.155912002742E+03    0.25509E-03   -0.26184E-04  8952   0.332E-01    0.113E-01
DAV:  10    -0.155911957955E+03    0.44787E-04   -0.56697E-05  8016   0.788E-02    0.893E-02
DAV:  11    -0.155911885437E+03    0.72518E-04   -0.10353E-04  8692   0.197E-01    0.266E-02
DAV:  12    -0.155911882150E+03    0.32870E-05   -0.13559E-05  5040   0.464E-02
   1 F= -.15591188E+03 E0= -.15591188E+03  d E =-.622960E-29

The lowest states of the two searches for CaTi3V6O22, in the potential:
group  atoms  Å³/atom  meV/atom
P1        32    12.64       0.0
P1        32    12.69       4.9
P1        32    12.58       5.1
P1        32    11.46       5.4
P1        32    12.68       6.4
P1        64    12.62       6.9
P1        64    12.93       7.6
P1        32    11.49      12.0
P1        32    11.66      12.1
P1        32    12.73      12.5
P1        32    12.07      13.9
P1        32    11.99      15.1

The lowest of them:
P1; a 4.958, b 5.032, c 16.474, α 86.5, β 84.7, γ 81.8
Ca 0.520 0.515 0.157
Ti 0.041 0.279 0.538
Ti 0.054 0.277 0.353
Ti 0.308 0.603 0.792
V 0.010 0.989 0.179
V 0.884 0.249 0.824
V 0.022 0.350 0.002
V 0.632 0.875 0.610
V 0.437 0.646 0.375
V 0.565 0.878 0.956
O 0.740 0.155 0.937
O 0.376 0.048 0.558
O 0.097 0.435 0.894
O 0.908 0.147 0.458
O 0.047 0.456 0.747
O 0.889 0.153 0.273
O 0.568 0.276 0.789
O 0.321 0.489 0.295
O 0.343 0.981 0.363
O 0.856 0.089 0.626
O 0.853 0.183 0.099
O 0.244 0.991 0.992
O 0.807 0.606 0.561
O 0.738 0.641 0.023
O 0.267 0.487 0.455
O 0.550 0.720 0.870
O 0.347 0.980 0.168
O 0.054 0.949 0.809
O 0.941 0.677 0.182
O 0.782 0.590 0.368
O 0.483 0.760 0.702
O 0.256 0.465 0.044
Ca has 6 O at 2.35–2.46 Å; Ti has 5 or 6 O at 1.73–2.10 Å, not counting any longer bonds; Ti–Ti contacts of 3.04 Å; Ti–V contacts of 2.90–2.94 Å.

The lowest states of the two searches for CaTiV2O8, in the potential:
group  atoms  Å³/atom  meV/atom
C2/m      12    13.35       0.0
C2/m      12    13.35       0.0
P21/m     24    12.64      13.0
P1        24    13.01      13.2
P-1       24    12.65      14.7
P-1       24    12.64      14.7
P2/c      24    10.77      15.1
P2/c      24    10.77      15.1
C2/c      24    13.73      15.8
C2/c      24    13.73      15.8
P21/c     24    13.53      16.2
P21/c     24    13.54      16.2

The lowest of them:
C2/m; a 8.463, b 5.626, c 6.728, α 90.0, β 90.4, γ 90.0
Ca 2c 0.000 0.000 0.500
Ti 2a 0.000 0.000 0.000
V 4i 0.364 0.000 0.227
O 4i 0.226 0.000 0.044
O 8j 0.478 0.737 0.210
O 4i 0.722 0.000 0.556
Ca has 6 O at 2.37–2.39 Å; Ti has 6 O at 1.93–1.95 Å; V has 4 O at 1.64–1.77 Å.

The lowest states of the two searches for CaTi3V4O17, in the potential:
group  atoms  Å³/atom  meV/atom
P1        25    11.17       0.0
P1        25    11.26       0.9
P1        25    11.26       6.5
P1        50    11.78       8.5
P1        25    11.26       8.6
P1        50    11.30       9.5
P1        50    11.74      11.1
P1        50    11.26      11.1
P1        50    11.74      13.0
P1        50    11.75      13.6
P1        50    11.72      14.7
P1        50    11.60      14.9

The lowest of them:
P1; a 6.300, b 7.511, c 7.523, α 60.1, β 65.9, γ 72.1
Ca 0.708 0.397 0.486
Ti 0.198 0.042 0.933
Ti 0.202 0.541 0.930
Ti 0.355 0.822 0.352
V 0.802 0.890 0.941
V 0.746 0.949 0.360
V 0.804 0.391 0.944
V 0.348 0.325 0.351
O 0.700 0.756 0.290
O 0.480 0.935 0.017
O 0.393 0.543 0.333
O 0.859 0.465 0.691
O 0.327 0.628 0.648
O 0.066 0.902 0.289
O 0.127 0.802 0.949
O 0.697 0.230 0.294
O 0.853 0.618 0.963
O 0.303 0.180 0.646
O 0.658 0.841 0.615
O 0.117 0.296 0.971
O 0.097 0.395 0.291
O 0.394 0.043 0.354
O 0.485 0.429 0.018
O 0.853 0.043 0.689
O 0.846 0.099 0.000
Ca has 7 O at 2.28–2.72 Å; Ti–V contacts of 2.93 Å.

The lowest states of the two searches for CaTiV4O13, in the potential:
group  atoms  Å³/atom  meV/atom
P1        19    12.07       0.0
P1        19    12.19       4.7
P1        19    13.68       4.8
P1        19    13.68       4.8
P1        19    12.48       5.8
P1        19    13.72       6.1
P1        38    12.33       6.4
P1        19    12.47       6.7
P1        19    12.47       6.7
P1        19    10.87       7.9
P1        19    14.33       8.4
P1        57    12.95       8.8

The lowest of them:
P1; a 4.949, b 4.964, c 9.581, α 81.1, β 81.6, γ 84.6
Ca 0.632 0.361 0.013
Ti 0.037 0.272 0.318
V 0.824 0.079 0.642
V 0.226 0.403 0.712
V 0.555 0.805 0.405
V 0.105 0.823 0.125
O 0.470 0.110 0.708
O 0.952 0.765 0.675
O 0.070 0.285 0.528
O 0.282 0.477 0.199
O 0.330 0.526 0.839
O 0.796 0.611 0.308
O 0.886 0.131 0.180
O 0.367 0.967 0.025
O 0.922 0.246 0.792
O 0.711 0.069 0.454
O 0.273 0.932 0.323
O 0.455 0.607 0.556
O 0.919 0.722 0.017
Ca has 6 O at 2.29–2.49 Å; Ti has 6 O at 1.81–2.14 Å; V–V contacts of 2.89 Å.

The lowest states of the two searches for CaTi2V6O20, in the potential:
group  atoms  Å³/atom  meV/atom
P1        29    14.09       0.0
P1        58    14.35       7.2
P1        58    14.83       8.0
P1        58    14.11       8.5
P1        58    14.02      10.5
P1        58    13.79      11.0
P1        58    13.99      16.4
P1        58    14.14      17.8
P1        58    13.46      18.4
P1        58    13.73      19.0
P1        58    13.65      19.1
P1        58    13.47      19.3

The lowest of them:
P1; a 7.240, b 7.713, c 8.404, α 90.4, β 106.4, γ 113.7
Ca 0.758 0.382 0.350
Ti 0.694 0.927 0.230
Ti 0.135 0.283 0.799
V 0.649 0.997 0.614
V 0.271 0.480 0.220
V 0.994 0.645 0.716
V 0.653 0.637 0.945
V 0.463 0.036 0.917
V 0.228 0.132 0.424
O 0.887 0.686 0.531
O 0.909 0.060 0.764
O 0.154 0.390 0.012
O 0.086 0.467 0.299
O 0.732 0.067 0.439
O 0.975 0.416 0.672
O 0.603 0.134 0.789
O 0.388 0.329 0.330
O 0.854 0.648 0.852
O 0.376 0.014 0.485
O 0.616 0.114 0.140
O 0.644 0.855 0.996
O 0.546 0.772 0.602
O 0.982 0.985 0.283
O 0.463 0.713 0.247
O 0.259 0.807 0.812
O 0.415 0.500 0.816
O 0.692 0.546 0.121
O 0.316 0.154 0.914
O 0.188 0.216 0.587
Ca has 7 O at 2.35–2.67 Å; Ti has 5 or 6 O at 1.78–2.03 Å, not counting any longer bonds.

The lowest states of the two searches for Ca2Ti2V6O21, in the potential:
group  atoms  Å³/atom  meV/atom
P1        62    12.96       0.0
P1        62    12.92       3.4
P1        62    13.27       6.3
P1        62    13.18      10.0
P1        62    13.00      10.0
P1        62    13.14      10.5
P1        62    12.76      11.8
P1        62    12.77      12.9
P1        62    13.01      13.1
P1        62    12.99      14.0
P1        31    12.80      15.2
P1        62    13.01      16.2

The lowest of them:
P1; a 7.420, b 7.534, c 14.529, α 89.2, β 87.1, γ 82.3
Ca 0.256 0.515 0.823
Ca 0.414 0.186 0.259
Ca 0.778 0.439 0.141
Ca 0.569 0.940 0.694
Ti 0.633 0.688 0.487
Ti 0.862 0.783 0.984
Ti 0.348 0.413 0.474
Ti 0.533 0.188 0.993
V 0.111 0.034 0.068
V 0.571 0.449 0.678
V 0.952 0.841 0.224
V 0.061 0.031 0.818
V 0.397 0.689 0.288
V 0.470 0.798 0.994
V 0.013 0.700 0.603
V 0.722 0.112 0.468
V 0.845 0.407 0.840
V 0.975 0.376 0.376
V 0.256 0.999 0.519
V 0.222 0.509 0.062
O 0.216 0.373 0.369
O 0.448 0.626 0.411
O 0.220 0.393 0.156
O 0.286 0.219 0.546
O 0.775 0.700 0.601
O 0.660 0.664 0.035
O 0.873 0.616 0.871
O 0.713 0.893 0.439
O 0.440 0.860 0.560
O 0.003 0.566 0.033
O 0.659 0.952 0.954
O 0.827 0.551 0.425
O 0.552 0.245 0.412
O 0.060 0.277 0.842
O 0.341 0.035 0.004
O 0.142 0.557 0.527
O 0.914 0.334 0.275
O 0.588 0.219 0.103
O 0.344 0.388 0.971
O 0.271 0.986 0.408
O 0.055 0.916 0.571
O 0.425 0.716 0.898
O 0.986 0.223 0.045
O 0.680 0.128 0.580
O 0.938 0.190 0.446
O 0.693 0.315 0.909
O 0.300 0.725 0.075
O 0.083 0.645 0.706
O 0.881 0.005 0.761
O 0.499 0.505 0.232
O 0.483 0.638 0.727
O 0.166 0.046 0.175
O 0.532 0.482 0.558
O 0.928 0.889 0.093
O 0.253 0.973 0.759
O 0.161 0.730 0.277
O 0.448 0.302 0.728
O 0.831 0.007 0.277
O 0.830 0.677 0.225
O 0.794 0.398 0.725
O 0.485 0.866 0.252
O 0.047 0.903 0.925
Ca has 6 to 8 O at 2.27–2.86 Å; Ti has 5 or 6 O at 1.68–2.07 Å, not counting any longer bonds; Ti–V contacts of 2.89 Å.
